# A search for the first reaction for ZnTe: Ce2Zn3Te4F6

Its self-consistent runs, the preliminary ones and those for corrections included. Energies and band edges depend on the program, functional, cutoff and k-points. VASP's pressures are less well converged than its energies
| Program | Functional | Cutoff (eV) | Cell | Å³/atom | k-points | Energy (eV) | Pressure (GPa) | Largest force (eV/Å) |
| --- | --- | --- | --- | --- | --- | --- | --- | --- |
| VASP | r2scan+rvv10 (spin) | 500 | Zn4Te8 | 26.978 | 4 | −238.60478 |  | 0.0172 |
| VASP | r2scan+rvv10 | 600 | Zn4Te8 | 26.743 | 4 | −238.61090 | −0.014 | 0.0012 |
| VASP | r2scan+rvv10 | 600 | Zn4Te8 | 26.743 | 15 | −238.63968 | −0.018 | 0.0295 |
| VASP | r2scan+rvv10 | 600 | Zn4Te8 | 26.743 | 8 | −238.62632 | 0.002 | 0.0219 |
| VASP | r2scan+rvv10 | 600 | O1H2 | 650.000 | 1 | −15.06425 | −0.002 | 0.0013 |
| VASP | r2scan+rvv10 | 600 | O1H2 | 650.000 | 1 | −15.06427 | −0.002 | 0.0012 |
| VASP | r2scan+rvv10 (spin) | 500 | H24O12 | 7.553 | 6 | −189.25167 |  | 0.1471 |
| VASP | r2scan+rvv10 | 600 | H24O12 | 7.623 | 6 | −189.36414 | 0.038 | 0.0126 |
| VASP | r2scan+rvv10 | 600 | H24O12 | 7.623 | 16 | −189.36403 | −0.232 | 0.0126 |
| VASP | r2scan+rvv10 (spin) | 500 | H24O12 | 7.799 | 6 | −189.14530 |  | 0.1302 |
| VASP | r2scan+rvv10 | 600 | H24O12 | 7.701 | 6 | −189.29033 | 0.054 | 0.0072 |
| VASP | r2scan+rvv10 | 600 | H24O12 | 7.701 | 18 | −189.29000 | −0.189 | 0.0077 |
| VASP | r2scan+rvv10 (spin) | 500 | H8O4 | 6.227 | 12 | −63.04217 |  | 0.1829 |
| VASP | r2scan+rvv10 | 600 | H8O4 | 6.065 | 12 | −63.09342 | 0.128 | 0.0228 |
| VASP | r2scan+rvv10 | 600 | H8O4 | 6.065 | 40 | −63.09322 | −0.156 | 0.0229 |
| VASP | r2scan+rvv10 (spin) | 500 | Zn4H8O8 | 10.445 | 10 | −133.21659 |  | 0.1111 |
| VASP | r2scan+rvv10 | 600 | Zn4H8O8 | 10.278 | 8 | −133.26584 | 0.076 | 0.0080 |
| VASP | r2scan+rvv10 | 600 | Zn4H8O8 | 10.278 | 27 | −133.26684 | −0.095 | 0.0088 |
| VASP | r2scan+rvv10 (spin) | 500 | Zn3Te3 | 28.514 | 8 | −104.38010 |  | 0.0522 |
| VASP | r2scan+rvv10 | 600 | Zn3Te3 | 28.342 | 8 | −104.30361 | −0.062 | 0.0145 |
| VASP | r2scan+rvv10 | 600 | Zn3Te3 | 28.342 | 26 | −104.41753 | −0.231 | 0.0310 |
| VASP | r2scan+rvv10 (spin) | 500 | Zn8Te8 | 28.548 | 5 | −278.33906 |  | 0.0310 |
| VASP | r2scan+rvv10 | 600 | Zn8Te8 | 28.284 | 4 | −278.11754 | −0.042 | 0.0045 |
| VASP | r2scan+rvv10 | 600 | Zn8Te8 | 28.284 | 16 | −278.42659 | −0.121 | 0.0188 |
| VASP | r2scan+rvv10 (spin) | 500 | Zn2Te2 | 28.509 | 10 | −69.56404 |  | 0.0037 |
| VASP | r2scan+rvv10 | 600 | Zn2Te2 | 28.317 | 8 | −69.50590 | −0.008 | 0.0013 |
| VASP | r2scan+rvv10 | 600 | Zn2Te2 | 28.317 | 24 | −69.58864 | −0.168 | 0.0173 |
